# Charges and bonding: Si3SnGeO9, polymorph S736

Calculated with VASP (r²SCAN+rVV10, r²SCAN and HSE06).

The nominal charges in Si3SnGeO9 are Si +4, Sn +2, Ge +4 and O -2.

Charges and bonding of Si3SnGeO9 in polymorph S736
Structure: S736 (P21), 28 atoms
Method: Bader basins of the density in r²SCAN with rVV10, by critic2

Bader charges (e) and basin volumes (Å³), as each element's mean (± is the change with lighter settings and to HSE06, and at least 0.01)
Si: +3.25 ± 0.02, nominal charge +4, volume 2.9
Sn: +1.48 ± 0.02, nominal charge +2, volume 29.0
Ge: +2.51 ± 0.03, nominal charge +4, volume 7.9
O: -1.53 ± 0.01, nominal charge -2, volume 18.0, sites from -1.64 to -1.30
Nominal charges are assumed with the formula, for every polymorph alike, and need not be this structure's oxidation states

Hirshfeld charges (e), as each element's mean
Si +0.45, Sn +0.50, Ge +0.70, O -0.29

Least density on the line between neighbours (e/Å³), as a mean, with their mean distance and the ELF there
Ge–O: 1.08 at 1.75 Å, ELF 0.42
Si–O: 1.07 at 1.62 Å, ELF 0.81
Sn–O: 0.52 at 2.17 Å, ELF 0.23
Only the outer shell of Si counts in this ELF, which raises it beside that element even where a bond is ionic. A high value there doesn't show covalent bonding.

Range of the smooth density's electrostatic energy at the nuclei, among each element's sites (eV; not core levels: no exchange, correlation or one-centre terms)
Si 0.36, Sn 0.00, Ge 0.00, O 1.15

Wall time and hardware
Rough PBE steps, only to start the orbitals (for the charges), in VASP at 600 eV, 28 atoms of S736 (P21), 12 k-points, 120 bands: 142 s on 16 CPU cores (Intel(R) Xeon(R) Processor @ 2.80GHz)
r²SCAN+rVV10, self-consistent (for the charges), in VASP at 600 eV, 28 atoms of S736 (P21), 12 k-points, 120 bands: 269 s on 16 CPU cores (Intel(R) Xeon(R) Processor @ 2.80GHz)
r²SCAN+rVV10, ELF of converged orbitals (for the charges), in VASP at 600 eV, 28 atoms of S736 (P21), 12 k-points, 120 bands: 9 s on 16 CPU cores (Intel(R) Xeon(R) Processor @ 2.80GHz)
Rough PBE steps, only to start the orbitals (for the charges' error bars), in VASP at 500 eV, 28 atoms of S736 (P21), 4 k-points, 120 bands: 24 s on 16 CPU cores (AMD EPYC)
r²SCAN, self-consistent (for the charges' error bars), in VASP at 500 eV, 28 atoms of S736 (P21), 4 k-points, 120 bands: 34 s on 16 CPU cores (AMD EPYC)
HSE06, self-consistent from converged r²SCAN orbitals (for the charges' error bars), in VASP at 500 eV, 28 atoms of S736 (P21), 4 k-points, 104 bands: 283 s on 16 CPU cores (AMD EPYC)
Bader basins in critic2, 28 atoms of S736 (P21), grid 72×120×160: 5.5 s with 16 CPU threads (Intel(R) Xeon(R) Processor @ 2.80GHz)
Hirshfeld charges in critic2, 28 atoms of S736 (P21), grid 72×120×160: 11.3 s with 16 CPU threads (Intel(R) Xeon(R) Processor @ 2.80GHz)
